# Adsorption by DFT for S147: Fr5Hg

Its self-consistent runs, the preliminary ones and those for corrections included. Energies and band edges depend on the cutoff and k-points, and different programs and functionals share no zero. A gap that is reported also takes in k-points off these meshes
| Program | Functional | Cutoff (eV) | Cell | Å³/atom | k-points | Energy (eV) | Band edges on its mesh (eV) | Pressure (GPa) | Largest force (eV/Å) |
| --- | --- | --- | --- | --- | --- | --- | --- | --- | --- |
| Our DFT code | r2scan+rvv10 | 500 | Fr20Hg4 | 93.264 | 7 | −349715.26772 |  | −0.002 | 0.0572 |
| Our DFT code | r2scan+rvv10 | 500 | Fr20Hg4 | 92.997 | 14 | −349715.35482 |  | −0.000 | 0.0002 |
| Our DFT code | r2scan+rvv10 | 500 | Fr20Hg4 | 92.997 | 25 | −349715.35293 |  | −0.007 | 0.0077 |
| Our DFT code | r2scan+rvv10 | 500 | Fr20Hg4 | 118.864 | 15 | −349714.78999 |  | −0.009 | 0.0059 |
| Our DFT code | r2scan+rvv10 | 500 | Fr20Hg4O1H1 | 109.721 | 7 | −350299.93358 |  | −0.010 | 0.1228 |
| Our DFT code | r2scan+rvv10 | 500 | Fr20Hg4 | 118.864 | 7 | −349714.64559 |  | 0.004 | 0.0535 |
| Our DFT code | r2scan+rvv10 | 500 | Fr20Hg4O1H1 | 109.721 | 7 | −350299.50603 |  | −0.053 | 0.1751 |
| Our DFT code | r2scan+rvv10 | 500 | Fr20Hg4 | 118.864 | 7 | −349714.64569 |  | 0.004 | 0.0534 |
| Our DFT code | r2scan+rvv10 | 500 | Fr20Hg4O1H1 | 109.721 | 7 | −350299.95524 |  | −0.006 | 0.2900 |
| Our DFT code | r2scan+rvv10 | 500 | Fr20Hg4O1H1 | 109.721 | 8 | −350300.18639 |  | −0.027 | 0.0200 |
| Our DFT code | r2scan+rvv10 | 500 | Fr20Hg4 | 118.864 | 8 | −349714.86240 |  | −0.005 | 0.0198 |
| Our DFT code | r2scan+rvv10 | 500 | Fr20Hg4O1H1 | 109.721 | 8 | −350300.17390 |  | −0.030 | 0.0386 |
| Our DFT code | r2scan+rvv10 | 500 | Fr20Hg4O1H1 | 109.721 | 7 | −350299.95027 |  | 0.026 | 0.2440 |
| Our DFT code | r2scan+rvv10 | 500 | Fr20Hg4O1H1 | 109.721 | 8 | −350300.28292 |  | −0.027 | 0.0207 |
| Our DFT code | r2scan+rvv10 | 500 | Fr20Hg4O1H1 | 109.721 | 21 | −350300.08218 |  | −0.031 | 0.0167 |
| Our DFT code | r2scan+rvv10 | 500 | Fr20Hg4 | 118.864 | 21 | −349714.74826 |  | −0.007 | 0.0031 |
| Our DFT code | r2scan+rvv10 | 500 | Fr20Hg4O1H1 | 109.721 | 21 | −350300.07057 |  | −0.034 | 0.0341 |
| Our DFT code | r2scan+rvv10 | 500 | Fr20Hg4 | 118.864 | 8 | −349714.86225 |  | −0.005 | 0.0198 |
| Our DFT code | r2scan+rvv10 | 500 | Fr20Hg4C1O1 | 109.721 | 7 | −350532.54910 |  | 0.016 | 0.5754 |
| Our DFT code | r2scan+rvv10 | 500 | Fr20Hg4C1O1 | 109.721 | 7 | −350532.43931 |  | −0.001 | 0.1921 |
| Our DFT code | r2scan+rvv10 | 500 | Fr20Hg4C1O1 | 109.721 | 7 | −350532.59462 |  | −0.001 | 0.6679 |
| Our DFT code | r2scan+rvv10 | 500 | Fr20Hg4C1O1 | 109.721 | 7 | −350532.38218 |  | −0.012 | 0.0868 |
| Our DFT code | r2scan+rvv10 | 500 | Fr20Hg4C1O1 | 109.721 | 8 | −350532.85468 |  | −0.018 | 0.0290 |
| Our DFT code | r2scan+rvv10 | 500 | Fr20Hg4C1O1 | 109.721 | 8 | −350532.85111 |  | −0.018 | 0.0222 |
| Our DFT code | r2scan+rvv10 | 500 | Fr20Hg4C1O1 | 109.721 | 8 | −350532.85082 |  | −0.025 | 0.0293 |
| Our DFT code | r2scan+rvv10 | 500 | Fr20Hg4 | 118.864 | 8 | −349714.86248 |  | −0.005 | 0.0198 |
| Our DFT code | r2scan+rvv10 | 500 | Fr20Hg4C1O1 | 109.721 | 21 | −350532.74661 |  | −0.020 | 0.0378 |
| Our DFT code | r2scan+rvv10 | 500 | Fr20Hg4C1O1 | 109.721 | 21 | −350532.74314 |  | −0.020 | 0.0316 |
| Our DFT code | r2scan+rvv10 | 500 | Fr20Hg4C1O1 | 109.721 | 21 | −350532.72490 |  | −0.027 | 0.0320 |
| Our DFT code | r2scan+rvv10 | 500 | Fr20Hg4 | 118.864 | 21 | −349714.74833 |  | −0.007 | 0.0031 |
| Our DFT code | r2scan+rvv10 | 500 | O1H2 | 650.000 | 1 | −599.93122 | −7.5152 −0.2824 | −0.000 | 0.0027 |
| Our DFT code | r2scan+rvv10 | 500 | H2 | 975.000 | 1 | −31.80139 | −10.7587 0.1264 | 0.000 | 0.0089 |
| Our DFT code | r2scan+rvv10 | 500 | O1C1 | 975.000 | 1 | −817.71846 | −9.3263 −1.5222 | 0.000 | 0.0030 |
